# Inelastic neutron scattering: Fe5Pd4O2F14, polymorph S8

The nominal charges in Fe5Pd4O2F14 are Fe +2, Pd +2, O -2 and F -1.

Inelastic neutron scattering of polymorph S8: peaks of a powder's coherent one-phonon spectrum at 20 K, from the learned potential's phonons, averaged over Q from 2 to 10 1/Å
A peak is a bin, 1.08 meV wide, that stands over three combined standard errors above the dip between it and any higher one. The search starts after the first bin that lies wholly above 0.1 THz, and at most the ten highest are listed.
| Energy (meV) | THz | S (fm² per meV and atom) | Standard error of S over ten batches of directions |
| --- | --- | --- | --- |
| 9.2 | 2.22 | 0.1613 | ±0.0021 |
| 24.3 | 5.88 | 0.1030 | ±0.0016 |
| 35.1 | 8.50 | 0.0526 | ±0.0010 |
| 39.5 | 9.54 | 0.0289 | ±0.0005 |
| 42.7 | 10.32 | 0.0276 | ±0.0005 |
| 55.7 | 13.46 | 0.0286 | ±0.0007 |
| 57.8 | 13.98 | 0.0315 | ±0.0009 |
| 61.1 | 14.77 | 0.0318 | ±0.0004 |
| 65.4 | 15.81 | 0.0394 | ±0.0007 |
| 79.5 | 19.21 | 0.0217 | ±0.0005 |

Limits and warnings
The bars cover the sampling alone. Incoherent scattering, absorption, scattering by several phonons and the modes' widths are left out, as is which Q and E an instrument can reach.
For these phonons DFT's structure of S8 was relaxed afresh in the learned potential, which changed it by 1.5% in volume and up to 0.91 Å in an atom's place. The phonons are those of the result, which can differ from the search's structure too.
For Fe in S8 41% of the rms force isn't harmonic at 600 K, so that element's motion is rough from there.
No separate long-range electric term is added to the phonons, so the splitting of longitudinal from transverse optical modes is missing at Γ and rough near it.
The potential has no spins, and magnetic scattering is left out.

Wall time and hardware
The phonons, the pair distributions and the neutron spectra together, in the learned potential, for S8 (50 atoms in the cell): 118 s on one H100 and 20 CPU cores, both shared with up to five other calculations.


Relaxed in the learned potential, S8 has the same structure as S7, with no atom over 0.01 Å from its counterpart. So these values
  are that one structure's, and can't tell those polymorphs apart.